# Inelastic neutron scattering: Al3Co2Cu9B2P2Cl36, polymorph S2779

The nominal charges in Al3Co2Cu9B2P2Cl36 are Al +3, Co +3, Cu +1, B +3, P +3 and Cl -1.

Inelastic neutron scattering of polymorph S2779: peaks of a powder's coherent one-phonon spectrum at 20 K, from the learned potential's phonons, averaged over Q from 2 to 10 1/Å
A peak is a bin, 1.30 meV wide, that stands over three combined standard errors above the dip between it and any higher one. The search starts after the first bin that lies wholly above 0.1 THz, and at most the ten highest are listed.
| Energy (meV) | THz | S (fm² per meV and atom) | Standard error of S over ten batches of directions |
| --- | --- | --- | --- |
| 3.3 | 0.79 | 1.1459 | ±0.0070 |
| 21.5 | 5.19 | 0.1303 | ±0.0015 |
| 24.1 | 5.82 | 0.1200 | ±0.0010 |
| 26.7 | 6.45 | 0.1152 | ±0.0010 |
| 31.9 | 7.71 | 0.1345 | ±0.0008 |
| 38.4 | 9.29 | 0.0392 | ±0.0006 |
| 43.6 | 10.55 | 0.0503 | ±0.0003 |
| 52.7 | 12.75 | 0.0133 | ±0.0004 |
| 55.3 | 13.38 | 0.0257 | ±0.0003 |
| 59.2 | 14.32 | 0.0224 | ±0.0002 |

Limits and warnings
The bars cover the sampling alone. Incoherent scattering, absorption, scattering by several phonons and the modes' widths are left out, as is which Q and E an instrument can reach.
With the force constants interpolated between the supercell's own wave vectors, S2779 has imaginary modes down to 0.29i THz, which are left out of any sum that meets them. At q = (1/8, 1/8, 3/8) in the conventional cell's reciprocal axes, interpolation gives 0.29i THz, and a supercell that holds that wave vector gives 0.22 THz. So that mode is an artefact of the interpolation.
In S2779 59% of the rms force at 300 K isn't harmonic, so its values at that temperature and above are rough.
For Cl in S2779 42% of the rms force isn't harmonic at 100 K, so that element's motion is rough from there.
No separate long-range electric term is added to the phonons, so the splitting of longitudinal from transverse optical modes is missing at Γ and rough near it.
Neutrons are strongly absorbed by natural B, and that absorption is left out.
The potential has no spins, and magnetic scattering is left out.

Wall time and hardware
The phonons, the pair distributions and the neutron spectra together, in the learned potential, for S2779 (54 atoms in the cell): 35 s on one H100 and 20 CPU cores, both shared with up to five other calculations.
